# Thermal expansion and heat capacity: AlAsXeO5, polymorph S16

The nominal charges in AlAsXeO5 are Al +3, As +5, Xe +2 and O -2.

The phonons here are calculated in the learned interatomic potential that was used for the structure search.

## Polymorph S16

The structure (P1, 64 atoms) was taken from DFT and relaxed again in the learned potential, since phonons need a structure at rest in the forces that are used. Its volume went from 20.762 to 20.912 Å³ per atom, a change of 0.7%, and the furthest that an atom moved within the cell was 0.194 Å. The conventional cell is then a = 5.530, b = 9.579 and c = 25.266 Å, with α = 90.0°, β = 90.0° and γ = 90.0°.

The force constants come from moving each of the 64 atoms of the primitive cell by ±0.02 Å along three axes, in a supercell of 2176 atoms. On a mesh of 12×8×2 wave vectors, which avoids Γ, the frequencies reach 47.51 THz and average 12.05 THz. As interpolated, the lowest is imaginary, at 0.12i THz, and the 0.01% of the modes that are imaginary or under 0.1 THz are left out of every sum.

The softest interpolated modes were calculated again in supercells that hold their wave vectors, which are given in the conventional cell's reciprocal axes.

| q | Atoms in the supercell | Lowest mode as interpolated (THz) | Calculated directly (THz) |
| --- | --- | --- | --- |
| (0, 0, −1/3) | 192 | 0.20i | 0.14 |
| (0, 0, 1/2) | 128 | 0.23i | 0.19 |

The harmonic modes give the following.

| T (K) | Heat capacity at a fixed cell (J/(K mol of atoms)) | Vibrational entropy (J/(K mol of atoms)) |
| --- | --- | --- |
| 50 | 6.42 | 6.12 |
| 100 | 10.55 | 11.96 |
| 150 | 13.32 | 16.79 |
| 200 | 15.34 | 20.91 |
| 250 | 16.90 | 24.51 |
| 300 | 18.15 | 27.71 |
| 350 | 19.17 | 30.58 |
| 400 | 20.01 | 33.20 |
| 450 | 20.70 | 35.60 |
| 500 | 21.27 | 37.81 |
| 600 | 22.14 | 41.77 |
| 700 | 22.75 | 45.23 |
| 800 | 23.19 | 48.30 |
| 900 | 23.51 | 51.05 |
| 1000 | 23.76 | 53.54 |

As a test, six supercells were drawn from the harmonic phonons' own distribution of displacements, with zero-point motion. This is the rms force that the harmonic constants miss in them, as a share of the whole, at the first of 100, 300 and 600 K where it passes 40%. The test's supercell is smaller than the phonons', and has harmonic constants of its own. A large share need not shift an element's mean frequency much.

| T (K) | All atoms of S16 | O | Al | As | Xe |
| --- | --- | --- | --- | --- | --- |
| 100 | 33% | 38% | 20% | 17% | 43% |
| 300 | 52% | 60% | 24% | 21% | 75% |

Polymorph S16's thermal expansion couldn't be calculated. To first order, warming to 300 K would strain it by 2.6% in the mean and 7.9% along one direction, and that theory is used only up to 1.7% and 3%. On the 12×8×2 mesh that gives the expansion, which can miss softer modes between its points, its lowest interpolated branch reaches 0.12i THz, and so soft a branch can make the strains from warming far too large. With the force constants interpolated between the supercell's own wave vectors, S16 has imaginary modes down to 0.23i THz, which are left out of any sum that meets them. At q = (0, 0, 1/2) in the conventional cell's reciprocal axes, interpolation gives 0.23i THz, and a supercell that holds that wave vector gives 0.19 THz. So that mode is an artefact of the interpolation. The potential has no spins, so magnetic order, its heat capacity and its coupling to the lattice are left out. In S16 52% of the rms force at 300 K isn't harmonic, so its values at that temperature and above are rough. For Xe in S16 43% of the rms force isn't harmonic at 100 K, so that element's motion is rough from there. No separate long-range electric term is added to the phonons, so the splitting of longitudinal from transverse optical modes is missing at Γ and rough near it. Values above room temperature assume that the phase survives.
